# Adsorption in HSE06 for F1-1: Zn4Cu5Si2

Its self-consistent runs, the preliminary ones and those for corrections included. Energies and band edges depend on the cutoff and k-points, and different programs and functionals share no zero. A gap that is reported also takes in k-points off these meshes
| Program | Functional | Cutoff (eV) | Cell | Å³/atom | k-points | Energy (eV) | Band edges on its mesh (eV) | Pressure (GPa) | Largest force (eV/Å) |
| --- | --- | --- | --- | --- | --- | --- | --- | --- | --- |
| Our DFT code | r2scan+rvv10 | 500 | Cu10Zn8Si4 | 12.663 | 14 | −95454.01461 |  | −0.129 | 0.0402 |
| Our DFT code | r2scan+rvv10 | 500 | Cu10Zn8Si4 | 12.665 | 48 | −95454.11230 |  | −0.000 | 0.0021 |
| Our DFT code | r2scan+rvv10 | 500 | Cu10Zn8Si4 | 12.665 | 99 | −95454.10231 |  | 0.001 | 0.0141 |
| Our DFT code | r2scan+rvv10 | 500 | Zn16Si8Cu20 | 30.441 | 12 | −190898.28714 |  | −1.670 | 0.0092 |
| Our DFT code | r2scan+rvv10 | 500 | Zn16Si8Cu20C1O1 | 29.118 | 6 | −191716.75200 |  | −1.664 | 0.2825 |
| Our DFT code | r2scan+rvv10 | 500 | Zn16Si8Cu20C1O1 | 29.118 | 6 | −191716.70625 |  | −1.655 | 0.4572 |
| Our DFT code | r2scan+rvv10 | 500 | Zn16Si8Cu20C1O1 | 29.118 | 6 | −191716.55695 |  | −1.616 | 0.2978 |
| Our DFT code | r2scan+rvv10 | 500 | Zn16Si8Cu20C1O1 | 29.118 | 6 | −191716.71330 |  | −1.655 | 0.2440 |
| Our DFT code | r2scan+rvv10 | 500 | Zn16Si8Cu20C1O1 | 29.118 | 8 | −191716.69119 |  | −1.661 | 0.3029 |
| Our DFT code | r2scan+rvv10 | 500 | Zn16Si8Cu20C1O1 | 29.118 | 8 | −191716.56479 |  | −1.492 | 0.1459 |
| Our DFT code | r2scan+rvv10 | 500 | Zn16Si8Cu20C1O1 | 29.118 | 15 | −191716.68813 |  | −1.672 | 0.2524 |
| Our DFT code | r2scan+rvv10 | 500 | Zn16Si8Cu20C1O1 | 29.118 | 18 | −191716.65182 |  | −1.670 | 0.3044 |
| Our DFT code | r2scan+rvv10 | 500 | Zn16Si8Cu20 | 30.441 | 15 | −190898.28772 |  | −1.677 | 0.0324 |
| Our DFT code | r2scan+rvv10 | 500 | Zn16Si8Cu20 | 30.441 | 6 | −190898.27646 |  | −1.658 | 0.0805 |
| Our DFT code | r2scan+rvv10 | 500 | Zn16Si8Cu20 | 30.441 | 6 | −190898.27251 |  | −1.648 | 0.0894 |
| Our DFT code | r2scan+rvv10 | 500 | O1C1 | 975.000 | 1 | −817.71846 | −9.3263 −1.5222 | 0.000 | 0.0030 |
| Our DFT code | hse06+d4 | 420 | Zn16Si8Cu20 | 30.441 | 6 | −190686.75854 |  |  | 0.2845 |
| Our DFT code | hse06+d4 | 420 | Zn16Si8Cu20C1O1 | 29.118 | 6 | −191503.61249 |  |  | 1.1886 |
| Our DFT code | r2scan+rvv10 | 500 | Zn16Si8Cu20C1O1 | 29.118 | 6 | −191716.77811 |  |  | 0.2776 |
| Our DFT code | r2scan+rvv10 | 500 | Zn16Si8Cu20C1O1 | 29.118 | 15 | −191716.68813 |  |  | 0.2524 |
| Our DFT code | r2scan+rvv10 | 500 | Zn16Si8Cu20 | 30.441 | 6 | −190898.39557 |  |  | 0.0995 |
| Our DFT code | r2scan+rvv10 | 500 | Zn16Si8Cu20 | 30.441 | 15 | −190898.28772 |  |  | 0.0324 |
| Our DFT code | hse06+d4 | 420 | Zn16Si8Cu20C1O1 | 29.118 | 6 | −191503.37592 |  |  | 1.2130 |
| Our DFT code | r2scan+rvv10 | 500 | Zn16Si8Cu20C1O1 | 29.118 | 6 | −191716.59878 |  |  | 0.1823 |
| Our DFT code | r2scan+rvv10 | 500 | Zn16Si8Cu20C1O1 | 29.118 | 18 | −191716.56788 |  |  | 0.1383 |
| Our DFT code | hse06+d4 | 420 | Zn16Si8Cu20C1O1 | 29.118 | 6 | −191503.51743 |  |  | 0.7865 |
| Our DFT code | r2scan+rvv10 | 500 | Zn16Si8Cu20C1O1 | 29.118 | 6 | −191716.73054 |  |  | 0.3450 |
| Our DFT code | r2scan+rvv10 | 500 | Zn16Si8Cu20C1O1 | 29.118 | 18 | −191716.65182 |  |  | 0.3044 |
| Our DFT code | hse06+d4 | 420 | O1C1 | 975.000 | 1 | −816.33502 | −10.2184 −1.0442 |  | 0.5041 |

Further known sources of error: the slab's atoms that were held still.
